# The study of a defect in HSE06 for S2: MgCu2Se3O8

Its self-consistent runs, the preliminary ones and those for corrections included. Energies and band edges depend on the cutoff and k-points, and different programs and functionals share no zero. A gap that is reported also takes in k-points off these meshes
| Program | Functional | Cutoff (eV) | Cell | Å³/atom | k-points | Energy (eV) | Band edges on its mesh (eV) | Pressure (GPa) | Largest force (eV/Å) |
| --- | --- | --- | --- | --- | --- | --- | --- | --- | --- |
| Our DFT code | r2scan+rvv10 | 500 | Cu8Mg4Se12O32 | 13.459 | 8 | −144627.65893 | 7.7799 9.7761 | −0.298 | 0.1853 |
| Our DFT code | r2scan+rvv10 | 500 | Cu8Mg4Se12O32 | 13.484 | 8 | −144627.66750 | 7.7533 9.7841 | −0.004 | 0.0065 |
| Our DFT code | r2scan+rvv10 | 500 | Cu8Mg4Se12O32 | 13.484 | 31 | −144627.66758 | 7.7612 9.7679 | −0.004 | 0.0065 |
| Our DFT code | r2scan (the frozen core as stored) | 500 | Cu8Mg4Se12O32 | 13.484 | 8 | −144662.46525 | 7.7749 9.8099 | 1.030 | 0.0850 |
| Our DFT code | r2scan (the frozen core as stored) | 500 | Cu8Mg4Se12O32 | 13.484 | 31 | −144662.46532 | 7.7825 9.7961 | 1.030 | 0.0850 |
| Our DFT code | r2scan (the frozen core as stored) | 500 | Cu8Mg4Se12O32 | 13.484 | 31 | −144662.46532 | 7.7825 9.7961 |  |  |
| Our DFT code | hse06 (the frozen core as stored) | 500 | Cu8Mg4Se12O32 | 13.484 | 4 | −144459.45519 | 6.9452 10.1497 |  |  |
| Our DFT code | r2scan (the frozen core as stored) | 500 | Cu8Mg4Se12O32 | 13.484 | 18 | −144662.46536 | 7.7808 9.7917 | 1.030 | 0.0850 |
| VASP | r2scan | 420 | Cu8Mg4Se12O32 | 13.484 | 18 | −525.15742 |  | −0.586 | 0.2740 |
| VASP | r2scan+rvv10 | 420 | Cu8Mg4Se12O32 | 13.484 | 18 | −514.41352 |  | −1.553 | 0.3504 |
| Our DFT code | r2scan | 500 | Cu8Mg4Se12O32 | 13.484 | 8 | −144662.40064 | 7.7763 9.8128 | 1.070 | 0.0752 |
| Our DFT code | r2scan | 500 | Cu8Mg4Se12O32 | 13.484 | 31 | −144662.40072 | 7.7839 9.7990 | 1.070 | 0.0752 |
| Our DFT code | r2scan | 500 | Cu8Mg4Se12O32 | 13.484 | 8 | −144662.40064 | 7.7763 9.8128 |  |  |
| Our DFT code | r2scan | 500 | Cu8Mg4Se12O32 | 13.484 | 13 | −144662.40071 | 7.7815 9.7937 |  |  |

Its other runs
| Program | Run | Functional | Cutoff or basis | Atoms | k-mesh | Charge | Energy (eV) | Levels round the gap (eV) |
| --- | --- | --- | --- | --- | --- | --- | --- | --- |
| VASP | supercell | pbesol | 300 eV | 112 | one point |  | −616.11208 | 3.699 3.719 5.470 5.530 |
| VASP | supercell | pbesol | 300 eV | 112 | one point | +3 | −625.34379 | 3.431 3.453 3.463 3.543 |
| VASP | supercell | pbesol | 300 eV | 112 | one point | +3 | −625.82000 | 3.385 3.402 3.429 3.457 |
| VASP | supercell | pbesol | 300 eV | 112 | one point | +3 | −625.27355 | 3.408 3.421 3.432 3.487 |
| VASP | supercell | pbesol | 300 eV | 112 | one point | +1 | −618.71719 | 3.647 3.679 3.702 5.508 |
| VASP | supercell | pbesol | 300 eV | 112 | one point | +1 | −618.71880 | 3.646 3.679 3.702 5.513 |
| VASP | supercell | pbesol | 300 eV | 112 | one point | +1 | −618.71654 | 3.645 3.680 3.702 5.514 |
| VASP | supercell | pbesol | 300 eV | 112 | one point | +1 | −618.71748 | 3.647 3.679 3.704 5.513 |
| VASP | supercell | pbesol | 300 eV | 112 | one point | +1 | −618.71124 | 3.643 3.680 3.702 5.519 |
| VASP | supercell | pbesol | 300 eV | 112 | one point | +1 | −618.88541 | 3.663 3.685 5.504 5.539; 3.702 3.731 3.786 3.836 |
| VASP | supercell | pbesol | 300 eV | 112 | one point | -1 | −610.81794 | 4.135 4.340 5.415 5.468 |
| VASP | supercell | pbesol | 300 eV | 112 | one point | -1 | −610.82407 | 4.109 4.300 5.374 5.460 |
| VASP | supercell | pbesol | 300 eV | 112 | one point | -1 | −610.82596 | 4.062 4.270 5.328 5.448 |
| VASP | supercell | pbesol | 300 eV | 112 | one point | -1 | −610.81557 | 4.165 4.350 5.437 5.475 |
| VASP | supercell | pbesol | 300 eV | 112 | one point | -1 | −610.82007 | 4.140 4.328 5.386 5.464 |
| VASP | supercell | pbesol | 300 eV | 112 | one point | -3 | −602.11928 | 3.990 4.112 4.245 4.868 |
| VASP | supercell | pbesol | 300 eV | 112 | one point | -3 | −602.10993 | 3.995 4.108 4.241 4.854 |
| VASP | supercell | pbesol | 300 eV | 112 | one point | -3 | −602.10806 | 3.993 4.105 4.238 4.847 |
| VASP | supercell | pbesol | 300 eV | 112 | one point | -3 | −602.09931 | 4.002 4.109 4.242 4.861 |
| VASP | supercell | pbesol | 300 eV | 112 | one point | -3 | −602.12751 | 3.982 4.110 4.242 4.862 |
| VASP | supercell | pbesol | 300 eV | 112 | one point | -2 | −606.26617 | 4.289 4.557 5.439 5.525; 4.264 4.413 4.954 5.442 |
| VASP | supercell | pbesol | 300 eV | 112 | one point | -2 | −606.22722 | 3.818 3.911 3.983 4.815; 3.664 3.782 4.096 4.253 |
| VASP | supercell | pbesol | 300 eV | 112 | one point | -2 | −606.26383 | 4.301 4.540 5.441 5.523; 4.273 4.408 4.943 5.444 |
| VASP | supercell | pbesol | 300 eV | 112 | one point | -2 | −606.06261 | 3.911 4.033 4.617 5.534; 3.662 3.715 3.752 4.333 |
| VASP | supercell | pbesol | 300 eV | 112 | one point |  | −615.02095 | 3.742 3.824 5.484 5.540; 3.752 3.996 4.039 5.491 |
| VASP | supercell | pbesol | 300 eV | 112 | one point |  | −615.02340 | 3.744 3.825 5.482 5.528; 3.752 3.965 4.030 5.489 |
| VASP | supercell | pbesol | 300 eV | 112 | one point |  | −615.02097 | 3.743 3.823 5.489 5.537; 3.751 3.985 4.033 5.496 |
| VASP | supercell | pbesol | 300 eV | 112 | one point | +2 | −622.54905 | 3.592 3.605 3.620 5.529; 3.489 3.506 3.701 3.756 |
| VASP | supercell | pbesol | 300 eV | 112 | one point | +2 | −622.54699 | 3.597 3.611 3.626 5.532; 3.493 3.509 3.698 3.763 |
| VASP | supercell | pbesol | 300 eV | 112 | one point | +2 | −622.55610 | 3.461 3.483 5.529 5.564; 3.588 3.598 3.613 3.743 |
| VASP | supercell | r2scan+rvv10 | 420 eV | 112 | one point |  | −1028.95304 | 3.393 3.405 5.459 5.498 |
| VASP | supercell | r2scan+rvv10 | 420 eV | 112 | one point | +3 | −1041.42199 | 3.037 3.053 3.077 3.100 |
| VASP | supercell | r2scan+rvv10 | 420 eV | 112 | one point | +1 | −1035.36695 | 3.402 3.424 5.474 5.505; 3.457 3.484 3.540 3.587 |
| VASP | supercell | r2scan+rvv10 | 420 eV | 112 | one point | -1 | −1027.72165 | 3.769 3.994 5.135 5.428 |
| VASP | supercell | r2scan+rvv10 | 420 eV | 112 | one point | -3 | −1019.67922 | 3.650 3.784 3.918 4.634 |
| VASP | supercell | r2scan+rvv10 | 420 eV | 112 | one point | -2 | −1023.55086 | 4.000 4.245 5.402 5.466; 3.978 4.243 4.895 5.406 |
| VASP | supercell | r2scan+rvv10 | 420 eV | 112 | one point |  | −1031.71548 | 3.441 3.522 5.458 5.504; 3.449 3.707 3.821 5.466 |
| VASP | supercell distorted for a carrier | pbesol | 300 eV | 112 | one point | -1 | −610.61768 | 4.471 4.835 5.449 5.534 |
| VASP | supercell distorted for a carrier | pbesol | 300 eV | 112 | one point | -1 | −610.61220 | 4.474 4.842 5.448 5.534 |
| VASP | supercell distorted for a carrier | pbesol | 300 eV | 112 | one point | -1 | −610.60697 | 4.480 4.849 5.446 5.536 |
| VASP | supercell distorted for a carrier | pbesol | 300 eV | 112 | one point | -1 | −610.61049 | 4.472 4.846 5.447 5.533 |
| VASP | supercell distorted for a carrier | r2scan+rvv10 | 420 eV | 112 | one point | -1 | −1027.49314 | 4.246 4.697 5.407 5.494 |
| VASP | supercell | pbesol | 300 eV | 112 | one point | -1 | −610.81537 | 4.135 4.342 5.388 5.469 |
| VASP | supercell | pbesol | 300 eV | 112 | one point |  | −615.66630 | 3.655 3.687 3.886 5.476 |
| VASP | supercell | hse06 | 420 eV | 112 | one point | +1 | −739.57809 | 2.757 2.811 5.807 5.856; 2.765 2.815 3.635 3.858 |
| VASP | supercell | hse06 | 420 eV | 112 | one point |  | −736.65678 | 2.579 2.604 5.842 5.885 |
| VASP | supercell | hse06 | 420 eV | 112 | one point |  | −736.08145 | 2.662 2.867 5.801 5.901; 2.665 3.033 4.102 5.826 |
| VASP | supercell | hse06 | 420 eV | 112 | one point | -1 | −732.10052 | 3.013 3.357 5.295 5.810 |
| VASP | supercell | hse06 | 420 eV | 112 | one point | -2 | −727.90400 | 3.279 3.619 5.778 5.843; 3.240 3.582 5.110 5.781 |
| VASP | supercell | hse06 | 420 eV | 112 | one point |  | −736.17438 | 2.667 2.764 5.888 5.935; 2.670 2.877 4.069 5.891 |
